# A shear to the peak of the stress for S1: Rb2Sr2AsN

Its self-consistent runs, the preliminary ones and those for corrections included. Energies and band edges depend on the cutoff and k-points, and different programs and functionals share no zero. A gap that is reported also takes in k-points off these meshes
| Program | Functional | Cutoff (eV) | Cell | Å³/atom | k-points | Energy (eV) | Band edges on its mesh (eV) | Pressure (GPa) | Largest force (eV/Å) |
| --- | --- | --- | --- | --- | --- | --- | --- | --- | --- |
| Our DFT code | r2scan+rvv10 | 500 | Rb4Sr4As2N2 | 33.803 | 18 | −37824.18835 | 5.6046 5.7982 | −0.002 | 0.0060 |
| Our DFT code | r2scan+rvv10 | 500 | Rb4Sr4As2N2 | 33.803 | 36 | −37824.18912 | 5.6269 5.7982 | −0.001 | 0.0061 |
| Our DFT code | r2scan+rvv10 | 500 | Rb4Sr4As2N2 | 33.803 | 32 | −37824.18872 | 5.6085 5.8078 | −0.027 | 0.0011 |
| Our DFT code | r2scan+rvv10 | 500 | Rb4Sr4As2N2 | 34.141 | 32 | −37824.18394 | 5.5148 5.7098 | −0.241 | 0.0010 |
| Our DFT code | r2scan+rvv10 | 500 | Rb4Sr4As2N2 | 34.141 | 32 | −37824.18171 | 5.5201 5.7191 | −0.299 | 0.0005 |
| Our DFT code | r2scan+rvv10 | 500 | Rb4Sr4As2N2 | 34.141 | 32 | −37824.18392 | 5.5232 5.7093 | −0.189 | 0.0007 |
| Our DFT code | r2scan+rvv10 | 500 | Rb4Sr4As2N2 | 33.748 | 32 | −37824.18890 | 5.6221 5.8237 | 0.001 | 0.0003 |
| Our DFT code | r2scan+rvv10 | 500 | Rb4Sr4As2N2 | 33.585 | 32 | −37824.18419 | 5.6503 5.9089 | −0.031 | 0.0007 |
| Our DFT code | r2scan+rvv10 | 500 | Rb4Sr4As2N2 | 33.533 | 32 | −37824.18426 | 5.6643 5.9241 | −0.001 | 0.0021 |
| Our DFT code | r2scan+rvv10 | 500 | Rb4Sr4As2N2 | 33.245 | 32 | −37824.16731 | 5.7115 6.0736 | −0.068 | 0.0010 |
| Our DFT code | r2scan+rvv10 | 500 | Rb4Sr4As2N2 | 33.101 | 32 | −37824.16768 | 5.7494 6.1205 | 0.000 | 0.0011 |
| Our DFT code | r2scan+rvv10 | 500 | Rb4Sr4As2N2 | 32.669 | 32 | −37824.13402 | 5.8370 6.3232 | −0.053 | 0.0005 |
| Our DFT code | r2scan+rvv10 | 500 | Rb4Sr4As2N2 | 32.595 | 32 | −37824.13405 | 5.8587 6.3472 | −0.002 | 0.0015 |
| Our DFT code | r2scan+rvv10 | 500 | Rb4Sr4As2N2 | 32.587 | 32 | −37824.13407 | 5.8611 6.3498 | 0.002 | 0.0015 |
| Our DFT code | r2scan+rvv10 | 500 | Rb4Sr4As2N2 | 32.073 | 32 | −37824.07397 | 5.9833 6.5766 | −0.016 | 0.0004 |
| Our DFT code | r2scan+rvv10 | 500 | Rb4Sr4As2N2 | 32.107 | 32 | −37824.07416 | 5.9809 6.5613 | 0.003 | 0.0006 |
| Our DFT code | r2scan+rvv10 | 500 | Rb4Sr4As2N2 | 32.108 | 32 | −37824.07405 | 5.9796 6.5609 | 0.000 | 0.0016 |
| Our DFT code | r2scan+rvv10 | 500 | Rb4Sr4As2N2 | 31.633 | 32 | −37823.97943 | 6.1167 6.7600 | 0.014 | 0.0003 |
| Our DFT code | r2scan+rvv10 | 500 | Rb4Sr4As2N2 | 31.739 | 32 | −37823.97993 | 6.0974 6.7173 | −0.001 | 0.0008 |
| Our DFT code | r2scan+rvv10 | 500 | Rb4Sr4As2N2 | 31.726 | 32 | −37823.97978 | 6.0994 6.7226 | −0.000 | 0.0010 |
| Our DFT code | r2scan+rvv10 | 500 | Rb4Sr4As2N2 | 31.346 | 32 | −37823.85225 | 6.2347 6.8628 | 0.045 | 0.0004 |
| Our DFT code | r2scan+rvv10 | 500 | Rb4Sr4As2N2 | 31.520 | 32 | −37823.85364 | 6.2001 6.7933 | −0.006 | 0.0016 |
| Our DFT code | r2scan+rvv10 | 500 | Rb4Sr4As2N2 | 31.485 | 32 | −37823.85352 | 6.2056 6.8074 | −0.001 | 0.0004 |
| Our DFT code | r2scan+rvv10 | 500 | Rb4Sr4As2N2 | 31.244 | 32 | −37823.71144 | 6.3246 6.8609 | 0.088 | 0.0008 |
| Our DFT code | r2scan+rvv10 | 500 | Rb4Sr4As2N2 | 31.453 | 32 | −37823.71386 | 6.2772 6.7790 | −0.009 | 0.0014 |
| Our DFT code | r2scan+rvv10 | 500 | Rb4Sr4As2N2 | 31.424 | 32 | −37823.71364 | 6.2820 6.7907 | −0.000 | 0.0015 |
| Our DFT code | r2scan+rvv10 | 500 | Rb4Sr4As2N2 | 31.358 | 32 | −37823.58943 | 6.3574 6.7393 | 0.159 | 0.0008 |
| Our DFT code | r2scan+rvv10 | 500 | Rb4Sr4As2N2 | 31.630 | 32 | −37823.59220 | 6.2851 6.6359 | −0.005 | 0.0013 |
| Our DFT code | r2scan+rvv10 | 500 | Rb4Sr4As2N2 | 31.618 | 32 | −37823.59162 | 6.2848 6.6409 | −0.001 | 0.0014 |
| Our DFT code | r2scan+rvv10 | 500 | Rb4Sr4As2N2 | 31.618 | 32 | −37823.59131 | 6.2841 6.6411 | −0.000 | 0.0003 |
| Our DFT code | r2scan+rvv10 | 500 | Rb4Sr4As2N2 | 31.391 | 32 | −37823.64772 | 6.3216 6.7690 | 0.049 | 0.0013 |
| Our DFT code | r2scan+rvv10 | 500 | Rb4Sr4As2N2 | 31.477 | 32 | −37823.64827 | 6.2990 6.7366 | −0.001 | 0.0006 |
| Our DFT code | r2scan+rvv10 | 500 | Rb4Sr4As2N2 | 31.450 | 32 | −37823.68012 | 6.2905 6.7650 | −0.007 | 0.0009 |
